# Core-level photoemission: KAsPo3, polymorph S8

The nominal charges in KAsPo3 are K +1, As +5 and Po -2.

Core-level binding energies, less the mean in the reference (VASP, r²SCAN with a core hole; each counted from its own crystal's valence top, or Fermi level in a metal; ± is the change of the ground-state shift from r²SCAN to LAK, and leaves out the supercell's size, vibrations and the error of each valence top, which can far exceed it; unless both crystals are metals, a shift includes the difference between their two zeros, which can be far larger than its chemical part and is the same for all of one phase's lines that have the same reference; a site without its own hole borrows the screening of the most like one, which ± leaves out too)
Polymorph S8 has the space group P1 and 60 atoms in its cell. Taken as metals: KAsPo3, K2Po5, As, Po. Po is taken as a metal, but on this k-mesh has 0.42 eV between its filled and empty levels. Its zero, and any shift between it and another phase, is unsure by about that much, which ± leaves out.
14 of 65 rows: each element's lowest, middle and highest site in each phase, by the signed value of 'Shift (eV)'.
| Line | Phase | Site | Atoms | Reference | Shift (eV) | That shell's level, without the hole (eV) | Own hole |
| --- | --- | --- | --- | --- | --- | --- | --- |
| K 2p | S8 | K8 | 1 | K2Po5 | -0.28 ± 0.04 | -0.22 | no |
| K 2p | S8 | K9 | 1 | K2Po5 | -0.18 ± 0.03 | -0.14 | no |
| K 2p | S8 | K12 | 1 | K2Po5 | +0.01 ± 0.02 | +0.07 | no |
| K 2p | K2Po5 | K1 | 2 | K2Po5 | +0.01 ± <0.01 | +0.05 | yes |
| K 2p | K2Po5 | K2 | 2 | K2Po5 | -0.01 ± <0.01 | -0.05 | yes |
| As 3d | S8 | As2 | 1 | As | -0.17 ± 0.11 | -0.25 | yes |
| As 3d | S8 | As9 | 1 | As | -0.26 ± 0.09 | -0.34 | no |
| As 3d | S8 | As12 | 1 | As | -0.11 ± 0.09 | -0.19 | no |
| Po 4f | S8 | Po11 | 1 | K2Po5 | +0.17 ± 0.01 | +0.26 | no |
| Po 4f | S8 | Po20 | 1 | K2Po5 | +0.55 ± 0.04 | +0.40 | no |
| Po 4f | S8 | Po24 | 1 | K2Po5 | -0.35 ± 0.02 | -0.26 | yes |
| Po 4f | K2Po5 | Po1 | 8 | K2Po5 | -0.15 ± 0.03 | -0.11 | yes |
| Po 4f | K2Po5 | Po2 | 2 | K2Po5 | +0.60 ± 0.12 | +0.43 | yes |
| Po 4f | Po | Po1 | 3 | K2Po5 | +0.76 ± 0.01 | +0.62 | yes |

Spacings of two elements' mean lines, less the same spacing in a competing phase, in which the valence tops cancel, and so do the images of holes that stay compact (± is the change of the ground state's part to LAK, and leaves out the screening's error and the supercells' size)
| Lines | Phase | Competing phase | Change (eV) |
| --- | --- | --- | --- |
| Po 4f − K 2p | S8 | K2Po5 | +0.33 ± 0.02 |

Wall time and hardware
VASP, r²SCAN, core levels, KAsPo3 (S8), 60 atoms, 500 eV, 3×3×3 k-points: 83.8 min on 16 virtual CPU cores (AMD EPYC)
VASP, LAK, core levels, KAsPo3 (S8), 60 atoms, 500 eV, 3×3×3 k-points: 97.4 min on 16 virtual CPU cores (AMD EPYC)
VASP, r²SCAN, ground state and a hole in K3's 2p, KAsPo3 (S8), 60 atoms, 450 eV, 3×3×2 k-points: 18.2 min on 16 virtual CPU cores (AMD EPYC)
VASP, r²SCAN, ground state and a hole in K6's 2p, KAsPo3 (S8), 60 atoms, 450 eV, 3×3×2 k-points: 24.4 min on 16 virtual CPU cores (AMD EPYC)
VASP, r²SCAN, ground state and a hole in As2's 3d, KAsPo3 (S8), 60 atoms, 450 eV, 3×3×2 k-points: 21.7 min on 16 virtual CPU cores (AMD EPYC)
VASP, r²SCAN, ground state and a hole in Po24's 4f, KAsPo3 (S8), 60 atoms, 450 eV, 3×3×2 k-points: 13.9 min on 16 virtual CPU cores (AMD EPYC)
VASP, r²SCAN, ground state and a hole in Po31's 4f, KAsPo3 (S8), 60 atoms, 450 eV, 3×3×2 k-points: 38.1 min on 16 virtual CPU cores (AMD EPYC)

Further known sources of error: forms, sites, paths or phases that the search missed.
